# Local structure and the atoms' vibrations: Ta3Al5Te12N2, polymorph S3

The nominal charges in Ta3Al5Te12N2 are Ta +5, Al +3, Te -2 and N -3.

Local structure and the atoms' vibrations of polymorph S3: near contacts, from the learned potential's harmonic phonons
| Pair | Contacts in the primitive cell | Mean length (Å) | Static variance (Å²) | Thermal σ² at 20 K (Å²) | At 300 K | Range of lengths (Å) | Range of σ² at 300 K |
| --- | --- | --- | --- | --- | --- | --- | --- |
| Al–N | 6 | 1.791 | 0.0001 | 0.0023 | 0.0025 | 1.780 to 1.804 | 0.0024 to 0.0026 |
| Ta–N | 8 | 2.091 | 0.0099 | 0.0024 | 0.0034 | 1.996 to 2.240 | 0.0027 to 0.0050 |
| Al–Te | 34 | 2.625 | 0.0041 | 0.0026 | 0.0050 | 2.541 to 2.865 | 0.0038 to 0.0140 |
| Te–Te | 4 | 2.806 | 0.0021 | 0.0017 | 0.0049 | 2.770 to 2.883 | 0.0037 to 0.0072 |
| Ta–Te | 28 | 2.865 | 0.0122 | 0.0015 | 0.0051 | 2.681 to 3.085 | 0.0027 to 0.0086 |

The atoms' vibrations in S3, where β is the reduced partition function ratio for a nominal isotope one unit heavier than the element's mean mass
| Element | Kinetic energy at 300 K (meV) | Mean force constant (N/m) | 1000 ln β per mass unit at 300 K | At 600 K |
| --- | --- | --- | --- | --- |
| N | 61.21 | 298 | 57.83 | 16.41 |
| Al | 46.85 | 187 | 11.16 | 2.96 |
| Te | 39.92 | 117 | 0.34 | 0.09 |
| Ta | 40.53 | 258 | 0.37 | 0.10 |

Limits and warnings
The motion is harmonic, so the peaks are symmetric. These values have no error bar of their own.
No separate long-range electric term is added to the phonons, so the splitting of longitudinal from transverse optical modes is missing at Γ and rough near it.

Wall time and hardware
The phonons, the pair distributions and the neutron spectra together, in the learned potential, for S3 (44 atoms in the cell): 37 s on one H100 and 20 CPU cores, both shared with up to five other calculations.
